# More states and competing phases in DFT: YbUCr2Se6

DFT here is VASP in r²SCAN+rVV10.

CrSe, as DFT relaxed it:
P63/mmc; a 3.766, b 3.766, c 6.211, α 90.0, β 90.0, γ 120.0
Cr 2a 0.000 0.000 0.500
Se 2c 0.667 0.333 0.750
Cr has 6 Se at 2.67 Å.

The relaxation of CrSe on the coarser k-mesh, printed by the script:
step  energy/eV  volume/Å³  force/(eV/Å)  pressure/GPa  cycles
   1  -64.00171     77.317             0        -1.071      18
   2  -64.00391     75.781             0         0.588      10
   3  -64.00554     76.098             0         0.186      12
   4  -64.00788     76.293             0          0.04      11

VASP's OSZICAR for CrSe, on the final 10×10×6 k-mesh:
       N       E                     dE             d eps       ncg     rms          rms(c)
DAV:   1     0.396307898819E+03    0.39631E+03   -0.22573E+04 15008   0.141E+03
DAV:   2    -0.461775554709E+02   -0.44249E+03   -0.41011E+03 14840   0.643E+02
DAV:   3    -0.799418013707E+02   -0.33764E+02   -0.32585E+02 17008   0.172E+02
DAV:   4    -0.807801567071E+02   -0.83836E+00   -0.83536E+00 14312   0.235E+01
DAV:   5    -0.808042943813E+02   -0.24138E-01   -0.24128E-01 14640   0.570E+00
DAV:   6    -0.808061310510E+02   -0.18367E-02   -0.18366E-02 14960   0.129E+00    0.201E+01
DAV:   7    -0.627448172061E+02    0.18061E+02   -0.14334E+01 13696   0.861E+01    0.989E+00
DAV:   8    -0.635340797154E+02   -0.78926E+00   -0.10656E+00 16200   0.168E+01    0.846E+00
DAV:   9    -0.639819566202E+02   -0.44788E+00   -0.28789E-01 14904   0.888E+00    0.354E+00
DAV:  10    -0.639987451459E+02   -0.16789E-01   -0.59382E-02 14672   0.384E+00    0.211E+00
DAV:  11    -0.640076033372E+02   -0.88582E-02   -0.48438E-02 13840   0.364E+00    0.564E-01
DAV:  12    -0.640099219101E+02   -0.23186E-02   -0.84657E-03 14648   0.121E+00    0.294E-01
DAV:  13    -0.640100864156E+02   -0.16451E-03   -0.11458E-03 15080   0.427E-01    0.716E-02
DAV:  14    -0.640102878081E+02   -0.20139E-03   -0.29117E-04 14352   0.241E-01    0.419E-02
DAV:  15    -0.640102753960E+02    0.12412E-04   -0.50095E-05 14664   0.185E-01    0.269E-02
DAV:  16    -0.640102707851E+02    0.46109E-05   -0.19578E-06  9408   0.241E-02    0.144E-02
DAV:  17    -0.640102716982E+02   -0.91309E-06   -0.70619E-06 12448   0.542E-02
   1 F= -.64010272E+02 E0= -.64006783E+02  d E =-.697766E-02  mag=     7.9999

Yb3Se4, as DFT relaxed it:
C2/m; a 13.451, b 4.089, c 7.101, α 90.0, β 101.7, γ 90.0
Yb 2a 0.000 0.000 0.000
Yb 4i 0.743 0.500 0.739
Se 4i 0.633 0.500 0.360
Se 4i 0.876 0.500 0.118
Yb has 6 Se at 2.80–2.91 Å.

The relaxation of Yb3Se4 on the coarser k-mesh, printed by the script:
step   energy/eV  volume/Å³  force/(eV/Å)  pressure/GPa  cycles
   1  -175.28002    190.065        0.0589         0.101       5
   2  -175.27996    190.065        0.0557         0.262      85
   3    -175.266    193.891         0.072        -1.764      42
   4   -175.2804    190.908        0.0184        -0.171      35
   5  -175.27955    191.374        0.0079        -0.453      54
   6  -175.28018    191.223        0.0047        -0.285      34

VASP's OSZICAR for Yb3Se4, on the final 9×5×5 k-mesh:
       N       E                     dE             d eps       ncg     rms          rms(c)
DAV:   1    -0.175310605246E+03   -0.17531E+03   -0.37573E-04 48876   0.142E-01    0.200E-01
DAV:   2    -0.175310800417E+03   -0.19517E-03   -0.21320E-03 44013   0.183E+00    0.564E-01
DAV:   3    -0.175310526822E+03    0.27360E-03   -0.96015E-04 42894   0.125E+00    0.701E-02
DAV:   4    -0.175310572781E+03   -0.45959E-04   -0.11905E-05 35127   0.582E-02    0.439E-02
DAV:   5    -0.175310577311E+03   -0.45302E-05   -0.18007E-06 16404   0.478E-02    0.509E-02
DAV:   6    -0.175310580543E+03   -0.32314E-05   -0.19812E-06 14934   0.836E-02    0.366E-02
DAV:   7    -0.175310582091E+03   -0.15483E-05   -0.90878E-07 15021   0.380E-02
   1 F= -.17531058E+03 E0= -.17528085E+03  d E =-.594652E-01  mag=     1.9898

YbSe, as DFT relaxed it:
Fm-3m; a 5.781, b 5.781, c 5.781, α 90.0, β 90.0, γ 90.0
Yb 4b 0.500 0.000 0.000
Se 4a 0.000 0.000 0.000
Yb has 6 Se at 2.89 Å.

The relaxation of YbSe on the coarser k-mesh, printed by the script:
step  energy/eV  volume/Å³  force/(eV/Å)  pressure/GPa  cycles
   1  -53.41705     48.985             0        -0.943      11
   2  -53.41864     48.012             0         0.254      21
   3  -53.41887     48.296             0         0.177      13
   4  -53.41468     49.345             0        -1.316      22
   5  -53.41886     48.487             0        -0.269      22
   6  -53.41736     48.487             0        -0.313      12
   7  -53.41518     47.524             0         0.853      21
   8  -53.41742     48.296             0        -0.064      19

VASP's OSZICAR for YbSe, on the final 10×10×10 k-mesh:
       N       E                     dE             d eps       ncg     rms          rms(c)
DAV:   1    -0.534955550360E+02   -0.53496E+02   -0.10914E+00  4576   0.139E+01    0.789E+00
DAV:   2    -0.534379469350E+02    0.57608E-01   -0.10013E+00  4208   0.162E+01    0.231E+00
DAV:   3    -0.534230330355E+02    0.14914E-01   -0.27935E-01  3744   0.768E+00    0.243E+00
DAV:   4    -0.534212148018E+02    0.18182E-02   -0.81184E-02  4336   0.406E+00    0.125E+00
DAV:   5    -0.534193126685E+02    0.19021E-02   -0.24812E-02  4752   0.230E+00    0.351E-01
DAV:   6    -0.534196255716E+02   -0.31290E-03   -0.50233E-04  4688   0.225E-01    0.144E-01
DAV:   7    -0.534194791823E+02    0.14639E-03   -0.69366E-04  5440   0.364E-01    0.665E-02
DAV:   8    -0.534194750110E+02    0.41713E-05   -0.14141E-05  4464   0.340E-02    0.597E-02
DAV:   9    -0.534194753448E+02   -0.33380E-06   -0.11682E-06  3968   0.506E-03
   1 F= -.53419475E+02 E0= -.53417266E+02  d E =-.441951E-02
